# The insertion of one atom for S2: Pd2SCl6

Its self-consistent runs, the preliminary ones and those for corrections included. Energies and band edges depend on the cutoff and k-points, and different programs and functionals share no zero
| Program | Functional | Cutoff (eV) | Cell | Å³/atom | k-points | Energy (eV) | Pressure (GPa) | Largest force (eV/Å) |
| --- | --- | --- | --- | --- | --- | --- | --- | --- |
| VASP | r2scan+rvv10 | 600 | Pd4S2Cl12Li1 | 23.694 | 6 | −185.24983 | 1.238 | 0.4488 |
| VASP | r2scan+rvv10 (spin) | 600 | Pd4S2Cl12Li1 | 23.694 | 6 | −185.30993 | 1.280 | 0.4617 |
| VASP | r2scan+rvv10 (spin) | 600 | Pd4S2Cl12Li1 | 22.932 | 6 | −185.64907 | −0.008 | 0.0304 |
| VASP | r2scan+rvv10 | 600 | Pd4S2Cl12Li1 | 24.061 | 6 | −184.98737 | 1.069 | 0.4709 |
| VASP | r2scan+rvv10 (spin) | 600 | Pd4S2Cl12Li1 | 24.061 | 6 | −185.06905 | 1.136 | 0.6423 |
| VASP | r2scan+rvv10 (spin) | 600 | Pd4S2Cl12Li1 | 23.891 | 6 | −185.42301 | 0.036 | 0.0283 |
| VASP | r2scan+rvv10 (spin) | 600 | Pd4S2Cl12Li1 | 22.917 | 6 | −185.64926 | 0.014 | 0.0172 |
| VASP | r2scan+rvv10 (spin) | 600 | Pd4S2Cl12Li1 | 22.890 | 6 | −185.64974 | 0.012 | 0.0178 |
| VASP | r2scan+rvv10 (spin) | 600 | Pd4S2Cl12Li1 | 22.912 | 6 | −185.64955 | 0.004 | 0.0142 |
| VASP | r2scan+rvv10 (spin) | 600 | Pd4S2Cl12Li1 | 22.912 | 19 | −185.65938 | 0.090 | 0.0306 |
| VASP | r2scan+rvv10 | 600 | Pd4S2Cl12 | 24.732 | 6 | −178.91000 | −0.003 | 0.0051 |
| VASP | r2scan+rvv10 | 600 | Pd4S2Cl12 | 24.732 | 19 | −178.91590 | 0.085 | 0.0198 |
| VASP | r2scan+rvv10 (spin) | 600 | Pd4S2Cl12 | 24.652 | 6 | −178.90820 | 0.005 | 0.0271 |
| VASP | r2scan+rvv10 (spin) | 600 | Pd4S2Cl12 | 24.687 | 6 | −178.90902 | 0.003 | 0.0333 |
| VASP | r2scan+rvv10 | 600 | Pd4S2Cl12 | 24.652 | 19 | −178.91386 | 0.123 | 0.0340 |
| VASP | r2scan+rvv10 (spin) | 600 | Pd4S2Cl12Li1 | 22.912 | 19 | −185.65938 | 0.085 | 0.0292 |
